# A swap for S3: Ba3Ta4Ga13

Its self-consistent runs, the preliminary ones and those for corrections included. Energies and band edges depend on the cutoff and k-points, and different programs and functionals share no zero
| Program | Functional | Cutoff (eV) | Cell | Å³/atom | k-points | Energy (eV) | Pressure (GPa) | Largest force (eV/Å) |
| --- | --- | --- | --- | --- | --- | --- | --- | --- |
| Our DFT code | r2scan+rvv10 | 500 | Ba6Ta8Ga26 | 21.455 | 6 | −213836.16672 | −0.019 | 0.0472 |
| Our DFT code | r2scan+rvv10 | 500 | Ba6Ta8Ga26 | 21.443 | 24 | −213836.16536 | −0.001 | 0.0047 |
| Our DFT code | r2scan+rvv10 | 500 | Ba6Ta8Ga26 | 21.443 | 36 | −213836.18077 | −0.011 | 0.0274 |
| Our DFT code | r2scan+rvv10 | 500 | Ba12Ta16Ga52 | 21.443 | 7 | −427672.71956 | −0.135 | 0.0085 |
| Our DFT code | r2scan+rvv10 (spin) | 500 | Ba12Ta16Ga52 | 21.443 | 7 | −427672.71956 | −0.135 | 0.0085 |
| Our DFT code | r2scan+rvv10 | 500 | Ba12Ta16Ga52 | 21.443 | 7 | −427672.09529 | 0.281 | 0.0104 |
| Our DFT code | r2scan+rvv10 (spin) | 500 | Ba12Ta16Ga52 | 21.443 | 7 | −427672.09529 | 0.281 | 0.0104 |
| Our DFT code | r2scan+rvv10 | 500 | Ba12Ta16Ga52 | 21.443 | 7 | −427672.39478 | 0.105 | 0.0115 |
| Our DFT code | r2scan+rvv10 (spin) | 500 | Ba12Ta16Ga52 | 21.443 | 7 | −427672.39478 | 0.105 | 0.0115 |
| Our DFT code | r2scan+rvv10 | 500 | Ba6Ta8Ga26 | 21.443 | 116 | −213836.17528 | −0.002 | 0.0245 |
| Our DFT code | r2scan+rvv10 | 500 | Ba6Ta8Ga26 | 21.443 | 24 | −213836.16535 |  |  |
| Our DFT code | r2scan+rvv10 | 500 | Ba6Ta8Ga26 | 21.443 | 13 | −213836.15159 | 0.050 | 0.0522 |
| Our DFT code | r2scan+rvv10 | 500 | Ba12Ta16Ga52 | 21.443 | 58 | −427672.74364 | −0.190 | 0.0555 |
| Our DFT code | r2scan+rvv10 | 500 | Ba12Ta16Ga52 | 21.443 | 7 | −427672.30656 | 0.038 | 0.0198 |
| Our DFT code | r2scan+rvv10 | 500 | Ba12Ga52Ta16 | 21.443 | 7 | −427670.22002 | −0.113 | 0.0108 |
| Our DFT code | r2scan+rvv10 (spin) | 500 | Ba12Ga52Ta16 | 21.443 | 7 | −427670.22002 | −0.113 | 0.0108 |
| Our DFT code | r2scan+rvv10 | 500 | Ba12Ga52Ta16 | 21.443 | 7 | −427670.21176 | 0.490 | 0.0190 |
| Our DFT code | r2scan+rvv10 (spin) | 500 | Ba12Ga52Ta16 | 21.443 | 7 | −427670.21176 | 0.490 | 0.0190 |
| Our DFT code | r2scan+rvv10 | 500 | Ba12Ga52Ta16 | 21.443 | 7 | −427670.23419 | −0.111 | 0.0154 |
| Our DFT code | r2scan+rvv10 (spin) | 500 | Ba12Ga52Ta16 | 21.443 | 7 | −427670.23419 | −0.111 | 0.0154 |
| Our DFT code | r2scan+rvv10 | 500 | Ba12Ga52Ta16 | 21.443 | 58 | −427670.25448 | −0.124 | 0.0463 |
| Our DFT code | r2scan+rvv10 | 500 | Ba12Ga52Ta16 | 21.443 | 58 | −427670.24394 | −0.125 | 0.0472 |
| Our DFT code | r2scan+rvv10 | 500 | Ba12Ga52Ta16 | 21.443 | 58 | −427670.27740 | 0.444 | 0.0431 |
| Our DFT code | r2scan+rvv10 | 500 | Ba12Ta16Ga52 | 21.443 | 7 | −427672.30688 | 0.040 | 0.0080 |
